# A search for the voltage window for S1: Lu2Cr3I12F3

Its self-consistent runs, the preliminary ones and those for corrections included. Energies and band edges depend on the cutoff and k-points, and different programs and functionals share no zero
| Program | Functional | Cutoff (eV) | Cell | Å³/atom | k-points | Energy (eV) | Pressure (GPa) | Largest force (eV/Å) |
| --- | --- | --- | --- | --- | --- | --- | --- | --- |
| VASP | r2scan+rvv10 (spin) | 500 | Cr2I6 | 38.017 | 4 | −184.02328 |  | 0.0272 |
| VASP | r2scan+rvv10 (spin) | 600 | Cr2I6 | 34.283 | 4 | −184.17204 | 0.036 | 0.0084 |
| VASP | r2scan+rvv10 (spin) | 600 | Cr2I6 | 34.304 | 4 | −184.17276 | 0.004 | 0.0015 |
| VASP | r2scan+rvv10 (spin) | 500 | Cr2I6 | 34.304 | 4 | −184.08485 |  | 0.0154 |
| VASP | r2scan+rvv10 (spin) | 500 | Cr2I6 | 34.304 | 4 | −184.13280 |  | 0.0036 |
| VASP | r2scan+rvv10 (spin) | 500 | Cr4I12 | 34.304 | 4 | −368.24765 |  | 0.0143 |
| VASP | r2scan+rvv10 (spin) | 500 | Cr2I6 | 34.304 | 8 | −184.13036 |  | 0.0064 |
| VASP | r2scan+rvv10 (spin) | 500 | Cr4I12 | 34.304 | 4 | −368.16455 |  | 0.0209 |
| VASP | r2scan+rvv10 (spin) | 600 | Cr2I6 | 34.304 | 18 | −184.16896 | 0.007 | 0.0025 |
| VASP | r2scan+rvv10 (spin) | 500 | Cr2I6 | 38.017 | 14 | −184.02242 |  | 0.0258 |
| VASP | r2scan+rvv10 (spin) | 500 | Cr2I6 | 38.017 | 14 | −183.98280 |  | 0.0087 |
| VASP | r2scan+rvv10 (spin) | 500 | Cr4I12 | 38.017 | 8 | −368.03999 |  | 0.0269 |
| VASP | r2scan+rvv10 (spin) | 500 | Lu4F12 | 11.794 | 10 | −253.84301 |  | 0.1122 |
| VASP | r2scan+rvv10 | 600 | Lu4F12 | 11.367 | 10 | −253.97538 | 0.053 | 0.0109 |
| VASP | r2scan+rvv10 | 600 | Lu4F12 | 11.374 | 10 | −253.97363 | −0.239 | 0.0109 |
| VASP | r2scan+rvv10 | 600 | Lu4F12 | 11.374 | 30 | −253.97391 | −0.344 | 0.0108 |
| VASP | r2scan+rvv10 (spin) | 500 | Lu2I6 | 43.839 | 4 | −232.92899 |  | 0.0352 |
| VASP | r2scan+rvv10 | 600 | Lu2I6 | 40.850 | 4 | −232.99823 | −0.004 | 0.0019 |
| VASP | r2scan+rvv10 | 600 | Lu2I6 | 40.850 | 14 | −232.99900 | −0.018 | 0.0018 |
| VASP | r2scan+rvv10 (spin) | 500 | Cr2I6 | 38.572 | 10 | −183.99673 |  | 0.0226 |
| VASP | r2scan+rvv10 (spin) | 600 | Cr2I6 | 34.518 | 7 | −184.16519 | −0.006 | 0.0035 |
| VASP | r2scan+rvv10 (spin) | 600 | Cr2I6 | 34.513 | 7 | −184.16485 | 0.008 | 0.0008 |
| VASP | r2scan+rvv10 (spin) | 500 | Cr2I6 | 34.513 | 10 | −184.08229 |  | 0.0197 |
| VASP | r2scan+rvv10 (spin) | 500 | Cr2I6 | 34.513 | 10 | −184.12446 |  | 0.0043 |
| VASP | r2scan+rvv10 (spin) | 500 | Cr4I12 | 34.513 | 6 | −368.19960 |  | 0.0233 |
| VASP | r2scan+rvv10 (spin) | 500 | Cr2I6 | 34.513 | 11 | −184.12000 |  | 0.0059 |
| VASP | r2scan+rvv10 (spin) | 500 | Cr4I12 | 34.513 | 7 | −368.17442 |  | 0.0215 |
| VASP | r2scan+rvv10 (spin) | 500 | Cr2I6 | 34.513 | 10 | −184.12384 |  | 0.0040 |
| VASP | r2scan+rvv10 (spin) | 500 | Cr4I12 | 34.513 | 6 | −368.24716 |  | 0.0063 |
| VASP | r2scan+rvv10 (spin) | 500 | Cr2I6 | 34.513 | 11 | −184.12416 |  | 0.0025 |
| VASP | r2scan+rvv10 (spin) | 600 | Cr2I6 | 34.513 | 30 | −184.16492 | 0.005 | 0.0025 |
| VASP | r2scan+rvv10 (spin) | 500 | Cr2I6 | 38.572 | 16 | −183.99683 |  | 0.0221 |
| VASP | r2scan+rvv10 (spin) | 500 | Cr2I6 | 38.572 | 16 | −183.95873 |  | 0.0175 |
| VASP | r2scan+rvv10 (spin) | 500 | Cr4I12 | 38.572 | 12 | −367.99665 |  | 0.0225 |
| VASP | r2scan+rvv10 (spin) | 500 | Cr2I6 | 38.572 | 22 | −183.99695 |  | 0.0221 |
| VASP | r2scan+rvv10 (spin) | 500 | Cr1I2 | 37.797 | 18 | −66.86748 |  | 0.0413 |
| VASP | r2scan+rvv10 (spin) | 600 | Cr1I2 | 33.906 | 18 | −66.92853 | −0.021 | 0.0055 |
| VASP | r2scan+rvv10 (spin) | 600 | Cr1I2 | 33.671 | 21 | −66.93542 | −0.011 | 0.0046 |
| VASP | r2scan+rvv10 (spin) | 600 | Cr1I2 | 33.671 | 73 | −66.93536 | 0.029 | 0.0035 |
| VASP | r2scan+rvv10 (spin) | 500 | Cr2I4 | 33.671 | 28 | −133.84072 |  | 0.0206 |
| VASP | r2scan+rvv10 (spin) | 500 | Cr1I2 | 33.671 | 34 | −66.91735 |  | 0.0040 |
| VASP | r2scan+rvv10 (spin) | 500 | Cr1I2 | 33.671 | 32 | −66.91752 |  | 0.0038 |
| VASP | r2scan+rvv10 (spin) | 500 | Cr2I4 | 33.671 | 20 | −133.85477 |  | 0.0296 |
| VASP | r2scan+rvv10 (spin) | 500 | Cr2I4 | 33.671 | 21 | −133.82990 |  | 0.0109 |
| VASP | r2scan+rvv10 (spin) | 500 | Cr1I2 | 33.671 | 39 | −66.91732 |  | 0.0036 |
| VASP | r2scan+rvv10 (spin) | 500 | Cr2I4 | 33.671 | 16 | −133.85315 |  | 0.0307 |
| VASP | r2scan+rvv10 (spin) | 500 | Cr4I8 | 33.671 | 13 | −267.70822 |  | 0.0308 |
| VASP | r2scan+rvv10 (spin) | 500 | Cr1I2 | 33.671 | 46 | −66.91708 |  | 0.0031 |
| VASP | r2scan+rvv10 (spin) | 600 | Cr4I8 | 33.671 | 20 | −267.78000 | −0.084 | 0.0289 |
| VASP | r2scan+rvv10 (spin) | 500 | Cr1I2 | 37.797 | 36 | −66.87056 |  | 0.0448 |
| VASP | r2scan+rvv10 (spin) | 500 | Cr2I4 | 37.797 | 21 | −133.75944 |  | 0.0401 |
| VASP | r2scan+rvv10 (spin) | 500 | Li1I1 | 26.575 | 10 | −31.13830 |  | 0.0000 |
| VASP | r2scan+rvv10 | 600 | Li1I1 | 26.802 | 8 | −31.13117 | −0.007 | 0.0000 |
| VASP | r2scan+rvv10 | 600 | Li1I1 | 26.802 | 20 | −31.14551 | −0.154 | 0.0000 |
| VASP | r2scan+rvv10 (spin) | 500 | Cr2I4 | 38.623 | 9 | −133.70211 |  | 0.0511 |
| VASP | r2scan+rvv10 (spin) | 600 | Cr2I4 | 33.627 | 9 | −133.87165 | 0.003 | 0.0049 |
| VASP | r2scan+rvv10 (spin) | 600 | Cr2I4 | 33.595 | 9 | −133.87153 | 0.003 | 0.0013 |
| VASP | r2scan+rvv10 (spin) | 600 | Cr2I4 | 33.595 | 34 | −133.87465 | 0.032 | 0.0042 |
| VASP | r2scan+rvv10 (spin) | 500 | Cr2I4 | 33.595 | 18 | −133.82957 |  | 0.0216 |
| VASP | r2scan+rvv10 (spin) | 500 | Cr2I4 | 33.595 | 18 | −133.83777 |  | 0.0142 |
| VASP | r2scan+rvv10 (spin) | 500 | Cr4I8 | 33.595 | 19 | −267.69241 |  | 0.0236 |
| VASP | r2scan+rvv10 (spin) | 500 | Cr2I4 | 33.595 | 25 | −133.83924 |  | 0.0142 |
| VASP | r2scan+rvv10 (spin) | 500 | Cr4I8 | 33.595 | 12 | −267.70980 |  | 0.0404 |
| VASP | r2scan+rvv10 (spin) | 600 | Cr4I8 | 33.595 | 18 | −267.78248 | −0.075 | 0.0338 |
| VASP | r2scan+rvv10 (spin) | 500 | Cr2I4 | 38.623 | 23 | −133.70337 |  | 0.0528 |
| VASP | r2scan+rvv10 (spin) | 500 | Cr2I4 | 38.623 | 23 | −133.70204 |  | 0.0509 |
| VASP | r2scan+rvv10 (spin) | 500 | Cr4I8 | 38.623 | 15 | −267.43825 |  | 0.0463 |
| VASP | r2scan+rvv10 (spin) | 500 | Li5Cr1I8 | 30.396 | 7 | −247.65153 |  | 0.0893 |
| VASP | r2scan+rvv10 (spin) | 600 | Li5Cr1I8 | 29.461 | 5 | −247.66055 | 0.003 | 0.0122 |
| VASP | r2scan+rvv10 (spin) | 500 | Li10Cr2I16 | 29.461 | 6 | −495.36886 |  | 0.0102 |
| VASP | r2scan+rvv10 (spin) | 500 | Li5Cr1I8 | 29.461 | 10 | −247.68715 |  | 0.0117 |
| VASP | r2scan+rvv10 (spin) | 500 | Li5Cr1I8 | 29.461 | 7 | −247.68759 |  | 0.0117 |
| VASP | r2scan+rvv10 (spin) | 600 | Li5Cr1I8 | 29.461 | 14 | −247.73143 | −0.108 | 0.0138 |
